# Thermal expansion and heat capacity: Cs8Na8LiGaCuAgCl20, polymorph S227

The nominal charges in Cs8Na8LiGaCuAgCl20 are Cs +1, Na +1, Li +1, Ga +1, Cu +1, Ag +1 and Cl -1.

Thermal expansion and heat capacity of polymorph S227, from harmonic phonons in the learned potential
| At 300 K | Value | Error bar | The bar covers |
| --- | --- | --- | --- |
| Volume expansion, first order (10⁻⁶/K) | 112.3 | ±38.1 | supercell, mesh and strain; the two theories |
| Volume expansion, quasi-harmonic over volume (10⁻⁶/K) | 150.4 | ±38.6 | the two theories; the fit's range |
| Grüneisen parameter, αBV/Cv | 1.65 | ±0.56 | supercell, mesh and strain; the two theories |
| Cp (J/(K mol of atoms)) | 25.42 | ±0.92 | supercell, mesh and strain; the expansion's bar |
| Vibrational entropy (J/(K mol of atoms)) | 42.38 | ±0.01 | supercell, mesh and strain |
| Static bulk modulus (GPa) | 21.2 | ±0.1 | supercell, mesh and strain |
| Bulk modulus, quasi-harmonic over volume (GPa) | 16.1 | ±0.6 | the fit's range |
| Cp (J/(g K)) | 0.461 | ±0.017 | supercell, mesh and strain; the expansion's bar |
| Debye temperature of the hot limit, from the mean square frequency (K) | 256 | not calculated | nothing |

Linear expansion of S227 at 300 K, to first order (10⁻⁶/K)
| Run | Along a | Along b | Along c | Least principal value | Middle | Greatest |
| --- | --- | --- | --- | --- | --- | --- |
| Main | 41.1 | 37.0 | 36.3 | 33.2 | 36.2 | 42.8 |
| Repeated with other settings | 40.7 | 36.0 | 37.4 | 33.1 | 37.0 | 42.5 |

Against temperature
| T (K) | Volume expansion, first order (10⁻⁶/K) | Volume expansion, quasi-harmonic over volume (10⁻⁶/K) | Cp, first order (J/(g K)) | Bulk modulus, quasi-harmonic over volume (GPa) |
| --- | --- | --- | --- | --- |
| 100 | 91.2 | 102.4 | 0.352 | 19.4 |
| 200 | 108.3 | 131.5 | 0.434 | 17.8 |
| 300 | 112.3 | 150.4 | 0.461 | 16.1 |
| 400 | 113.7 | 171.1 | 0.477 | 14.4 |

Sources of the error bar on the first-order volume expansion of S227, added in quadrature
| Source | Arithmetic | Change (10⁻⁶/K) |
| --- | --- | --- |
| supercell, mesh and strain | 112.58 − 112.27 | 0.31 |
| the two theories | 150.36 − 112.27 | 38.09 |

Limits and warnings
No bar covers anharmonicity beyond the quasi-harmonic level or the functional's error.
In S227 46% of the rms force at 300 K isn't harmonic, so its values at that temperature and above are rough.
No separate long-range electric term is added to the phonons, so the splitting of longitudinal from transverse optical modes is missing at Γ and rough near it.
Values above room temperature assume that the phase survives.

Wall time and hardware
The relaxation and the phonons at rest, under strain and at each volume, with their tests, in the learned potential, for S227 (40 atoms in the cell): 83 s on one H100 and 20 CPU cores, both shared with up to five other calculations.
